# More states and competing phases in DFT: Cs3MgZnNiF9

DFT here is VASP in r²SCAN+rVV10.

S927, as DFT relaxed it:
Cm; a 10.582, b 6.111, c 22.485, α 90.0, β 99.0, γ 90.0
Cs 2a 0.703 0.000 0.331
Cs 2a 0.996 0.000 0.213
Cs 2a 0.631 0.000 0.117
Cs 2a 0.480 0.000 0.662
Cs 2a 0.778 0.000 0.558
Cs 2a 0.409 0.000 0.449
Cs 2a 0.924 0.000 0.997
Cs 2a 0.222 0.000 0.890
Cs 2a 0.853 0.000 0.782
Mg 2a 0.314 0.000 0.165
Mg 2a 0.091 0.000 0.496
Mg 2a 0.535 0.000 0.828
Zn 2a 0.355 0.000 0.287
Zn 2a 0.131 0.000 0.616
Zn 2a 0.576 0.000 0.952
Ni 2a 0.273 0.000 0.046
Ni 2a 0.052 0.000 0.378
Ni 2a 0.171 0.000 0.736
F 2a 0.476 0.000 0.222
F 4b 0.262 0.786 0.223
F 2a 0.152 0.000 0.107
F 4b 0.365 0.213 0.107
F 4b 0.454 0.252 0.331
F 2a 0.202 0.000 0.332
F 2a 0.253 0.000 0.554
F 4b 0.539 0.286 0.554
F 2a 0.930 0.000 0.439
F 4b 0.643 0.713 0.439
F 4b 0.223 0.217 0.675
F 2a 0.006 0.000 0.675
F 2a 0.696 0.000 0.888
F 4b 0.484 0.788 0.888
F 2a 0.355 0.000 0.780
F 4b 0.601 0.245 0.780
F 4b 0.674 0.249 0.000
F 2a 0.425 0.000 0.000
Cs has 12 F at 3.01–3.31 Å; Mg has 6 F at 1.97–2.03 Å; Zn has 6 F at 2.01–2.08 Å; Ni has 6 F at 2.02–2.05 Å.

The relaxation of S927 on the coarser k-mesh, printed by the script:
step   energy/eV  volume/Å³  force/(eV/Å)  pressure/GPa  cycles
   1  -521.94469     718.03        0.1323         0.164      30
   2  -521.89924    703.764        0.1381         1.237      12
   3  -521.95277    718.046        0.0178        -0.047      21

VASP's OSZICAR for S927, on the final 5×5×1 k-mesh:
       N       E                     dE             d eps       ncg     rms          rms(c)
DAV:   1     0.927052217413E+04    0.92705E+04   -0.14463E+05 12296   0.293E+03
DAV:   2     0.305011259542E+04   -0.62204E+04   -0.55895E+04 12568   0.113E+03
DAV:   3     0.305301835679E+03   -0.27448E+04   -0.25728E+04 16300   0.694E+02
DAV:   4    -0.488979085644E+03   -0.79428E+03   -0.75045E+03 16976   0.429E+02
DAV:   5    -0.637682227171E+03   -0.14870E+03   -0.14307E+03 16984   0.220E+02
DAV:   6    -0.664976472179E+03   -0.27294E+02   -0.25956E+02 16984   0.147E+02    0.654E+01
DAV:   7    -0.538332129805E+03    0.12664E+03   -0.24691E+02 16248   0.187E+02    0.635E+01
DAV:   8    -0.530642747598E+03    0.76894E+01   -0.18301E+02 16344   0.198E+02    0.428E+01
DAV:   9    -0.524313045042E+03    0.63297E+01   -0.55165E+01 16344   0.117E+02    0.477E+01
DAV:  10    -0.521234878336E+03    0.30782E+01   -0.49155E+01 16600   0.683E+01    0.167E+01
DAV:  11    -0.521650511493E+03   -0.41563E+00   -0.46226E+00 15536   0.562E+01    0.113E+01
DAV:  12    -0.521498432069E+03    0.15208E+00   -0.92267E+00 16144   0.448E+01    0.708E+00
DAV:  13    -0.521724014258E+03   -0.22558E+00   -0.36290E+00 16624   0.200E+01    0.520E+00
DAV:  14    -0.521829276109E+03   -0.10526E+00   -0.97612E-01 16808   0.162E+01    0.252E+00
DAV:  15    -0.521957908041E+03   -0.12863E+00   -0.34455E-01 16088   0.118E+01    0.845E-01
DAV:  16    -0.521965881401E+03   -0.79734E-02   -0.96541E-02 16792   0.340E+00    0.789E-01
DAV:  17    -0.521963083443E+03    0.27980E-02   -0.15744E-02 16896   0.192E+00    0.652E-01
DAV:  18    -0.521957749905E+03    0.53335E-02   -0.10644E-02 16088   0.263E+00    0.356E-01
DAV:  19    -0.521954673415E+03    0.30765E-02   -0.89524E-03 16728   0.188E+00    0.179E-01
DAV:  20    -0.521954253168E+03    0.42025E-03   -0.61611E-03 16944   0.893E-01    0.126E-01
DAV:  21    -0.521954181045E+03    0.72124E-04   -0.16385E-03 16704   0.385E-01    0.112E-01
DAV:  22    -0.521953667781E+03    0.51326E-03   -0.17113E-04 13672   0.414E-01    0.848E-02
DAV:  23    -0.521953313236E+03    0.35455E-03   -0.16130E-04 10808   0.360E-01    0.745E-02
DAV:  24    -0.521952837800E+03    0.47544E-03   -0.83556E-05  8960   0.626E-01    0.572E-02
DAV:  25    -0.521952497308E+03    0.34049E-03   -0.35468E-04 11320   0.672E-01    0.423E-02
DAV:  26    -0.521952481393E+03    0.15915E-04   -0.13524E-03 13816   0.467E-01    0.356E-02
DAV:  27    -0.521952569975E+03   -0.88582E-04   -0.93777E-04 15456   0.173E-01    0.355E-02
DAV:  28    -0.521952575183E+03   -0.52074E-05   -0.62834E-05  9952   0.912E-02
   1 F= -.52195258E+03 E0= -.52195258E+03  d E =-.648235E-36  mag=     6.0003

S934, as DFT relaxed it:
P1; a 10.486, b 10.486, c 11.495, α 62.9, β 62.9, γ 60.0
Cs 0.034 0.031 0.898
Cs 0.870 0.868 0.398
Cs 0.620 0.952 0.145
Cs 0.785 0.450 0.649
Cs 0.369 0.369 0.898
Cs 0.202 0.197 0.398
Cs 0.952 0.284 0.147
Cs 0.118 0.784 0.647
Cs 0.701 0.702 0.898
Cs 0.533 0.536 0.398
Cs 0.287 0.619 0.143
Cs 0.451 0.117 0.649
Mg 0.908 0.571 0.287
Mg 0.569 0.240 0.287
Mg 0.072 0.406 0.785
Mg 0.166 0.496 0.505
Zn 0.502 0.833 0.502
Zn 0.831 0.167 0.503
Zn 0.331 0.000 0.004
Zn 0.667 0.332 0.005
Ni 0.406 0.739 0.784
Ni 0.998 0.662 0.008
Ni 0.239 0.902 0.285
Ni 0.740 0.071 0.785
F 0.094 0.474 0.147
F 0.953 0.758 0.147
F 0.596 0.784 0.648
F 0.811 0.616 0.148
F 0.309 0.927 0.647
F 0.453 0.640 0.647
F 0.707 0.699 0.395
F 0.869 0.372 0.396
F 0.368 0.868 0.896
F 0.536 0.536 0.896
F 0.202 0.700 0.896
F 0.037 0.533 0.396
F 0.428 0.807 0.148
F 0.283 0.093 0.150
F 0.928 0.118 0.648
F 0.140 0.950 0.149
F 0.641 0.261 0.649
F 0.784 0.974 0.648
F 0.035 0.033 0.397
F 0.202 0.698 0.397
F 0.703 0.200 0.897
F 0.868 0.867 0.897
F 0.535 0.036 0.897
F 0.369 0.867 0.396
F 0.760 0.141 0.151
F 0.617 0.427 0.150
F 0.260 0.451 0.645
F 0.475 0.284 0.150
F 0.978 0.591 0.645
F 0.119 0.310 0.646
F 0.368 0.368 0.397
F 0.536 0.038 0.396
F 0.036 0.532 0.895
F 0.199 0.205 0.895
F 0.873 0.368 0.895
F 0.698 0.203 0.396
Cs has 12 F at 2.98–3.20 Å; Mg has 6 F at 2.00–2.04 Å; Zn has 6 F at 2.05–2.08 Å; Ni has 6 F at 2.00–2.07 Å.

The relaxation of S934 on the coarser k-mesh, printed by the script:
step   energy/eV  volume/Å³  force/(eV/Å)  pressure/GPa  cycles
   1  -695.91182    929.784        0.1115         0.197      28
   2  -695.85257    948.503         0.112         -0.92      31
   3  -695.91921    930.574        0.0131        -0.029      12

VASP's OSZICAR for S934, on the final 3×3×3 k-mesh:
       N       E                     dE             d eps       ncg     rms          rms(c)
DAV:   1     0.122922926840E+05    0.12292E+05   -0.19514E+05 25248   0.299E+03
DAV:   2     0.395298399526E+04   -0.83393E+04   -0.75062E+04 26700   0.116E+03
DAV:   3     0.329184714454E+03   -0.36238E+04   -0.34056E+04 33972   0.726E+02
DAV:   4    -0.695842065148E+03   -0.10250E+04   -0.97653E+03 34944   0.423E+02
DAV:   5    -0.864261852147E+03   -0.16842E+03   -0.16186E+03 34944   0.201E+02
DAV:   6    -0.891576296218E+03   -0.27314E+02   -0.25926E+02 34944   0.121E+02    0.761E+01
DAV:   7    -0.709262726169E+03    0.18231E+03   -0.55962E+02 33336   0.194E+02    0.604E+01
DAV:   8    -0.706402135422E+03    0.28606E+01   -0.56887E+01 33168   0.205E+02    0.555E+01
DAV:   9    -0.699337521276E+03    0.70646E+01   -0.26719E+01 33864   0.117E+02    0.542E+01
DAV:  10    -0.694693225139E+03    0.46443E+01   -0.10784E+01 33384   0.777E+01    0.194E+01
DAV:  11    -0.695272684804E+03   -0.57946E+00   -0.69821E+00 31344   0.721E+01    0.120E+01
DAV:  12    -0.695367099494E+03   -0.94415E-01   -0.13464E+01 34260   0.440E+01    0.841E+00
DAV:  13    -0.695568133395E+03   -0.20103E+00   -0.38048E+00 33552   0.225E+01    0.601E+00
DAV:  14    -0.695819761251E+03   -0.25163E+00   -0.12767E+00 34896   0.154E+01    0.234E+00
DAV:  15    -0.695918280013E+03   -0.98519E-01   -0.37271E-01 34296   0.111E+01    0.983E-01
DAV:  16    -0.695925052373E+03   -0.67724E-02   -0.73124E-02 34944   0.327E+00    0.826E-01
DAV:  17    -0.695923980087E+03    0.10723E-02   -0.15185E-02 33912   0.208E+00    0.584E-01
DAV:  18    -0.695922866821E+03    0.11133E-02   -0.85537E-03 34740   0.133E+00    0.380E-01
DAV:  19    -0.695921708064E+03    0.11588E-02   -0.36558E-03 33360   0.168E+00    0.172E-01
DAV:  20    -0.695921626546E+03    0.81518E-04   -0.21338E-03 34944   0.500E-01    0.108E-01
DAV:  21    -0.695921599757E+03    0.26788E-04   -0.51324E-04 31884   0.456E-01    0.775E-02
DAV:  22    -0.695921513465E+03    0.86292E-04   -0.65109E-05 17076   0.226E-01    0.551E-02
DAV:  23    -0.695921471805E+03    0.41659E-04   -0.42325E-05 15960   0.208E-01    0.414E-02
DAV:  24    -0.695921450418E+03    0.21387E-04   -0.64449E-05 17400   0.187E-01    0.326E-02
DAV:  25    -0.695921454045E+03   -0.36270E-05   -0.17668E-04 23028   0.164E-01
   1 F= -.69592145E+03 E0= -.69592145E+03  d E =-.462040E-11  mag=     7.9997

Cs4MgZnNiF10, as DFT relaxed it:
P-1; a 7.704, b 7.870, c 11.677, α 74.3, β 72.2, γ 63.1
Cs 2i 0.786 0.972 0.158
Cs 2i 0.281 0.451 0.985
Cs 2i 0.791 0.472 0.657
Cs 2i 0.282 0.957 0.484
Mg 2i 0.310 0.452 0.648
Zn 2i 0.308 0.945 0.151
Ni 2i 0.003 0.751 0.749
F 2i 0.932 0.816 0.916
F 2i 0.079 0.467 0.796
F 2i 0.700 0.334 0.279
F 2i 0.727 0.732 0.412
F 2i 0.500 0.746 0.254
F 1d 0.500 0.000 0.000
F 2i 0.922 0.319 0.416
F 2i 0.068 0.967 0.302
F 2i 0.706 0.832 0.777
F 2i 0.729 0.238 0.912
F 1h 0.500 0.500 0.500
Cs has 10 or 11 F at 2.96–3.30 Å; Mg has 6 F at 1.92–2.06 Å; Zn has 6 F at 1.94–2.12 Å; Ni has 6 F at 1.99–2.02 Å.

The relaxation of Cs4MgZnNiF10 on the coarser k-mesh, printed by the script:
step   energy/eV  volume/Å³  force/(eV/Å)  pressure/GPa  cycles
   1  -418.70019    595.105        0.0993         0.113      24
   2  -418.67561    583.278        0.1036         0.992      12
   3  -418.70776    593.686        0.0072        -0.019      16

VASP's OSZICAR for Cs4MgZnNiF10, on the final 4×4×2 k-mesh:
       N       E                     dE             d eps       ncg     rms          rms(c)
DAV:   1     0.515556883640E+04    0.51556E+04   -0.13074E+05 22335   0.266E+03
DAV:   2     0.889140260466E+03   -0.42664E+04   -0.40321E+04 24855   0.985E+02
DAV:   3    -0.380001857329E+03   -0.12691E+04   -0.12264E+04 28650   0.498E+02
DAV:   4    -0.524439627782E+03   -0.14444E+03   -0.14097E+03 28680   0.207E+02
DAV:   5    -0.532243288053E+03   -0.78037E+01   -0.73352E+01 28110   0.421E+01
DAV:   6    -0.533075029403E+03   -0.83174E+00   -0.78820E+00 25770   0.109E+01    0.652E+01
DAV:   7    -0.427604147780E+03    0.10547E+03   -0.23912E+02 26115   0.179E+02    0.563E+01
DAV:   8    -0.420007966442E+03    0.75962E+01   -0.11920E+02 26985   0.231E+02    0.170E+01
DAV:   9    -0.418987275702E+03    0.10207E+01   -0.13549E+01 27840   0.464E+01    0.106E+01
DAV:  10    -0.418321505373E+03    0.66577E+00   -0.73572E+00 27315   0.432E+01    0.648E+00
DAV:  11    -0.418624485800E+03   -0.30298E+00   -0.29988E+00 27585   0.998E+00    0.303E+00
DAV:  12    -0.418693233161E+03   -0.68747E-01   -0.37534E-01 27900   0.765E+00    0.133E+00
DAV:  13    -0.418709634613E+03   -0.16401E-01   -0.50955E-02 27210   0.337E+00    0.789E-01
DAV:  14    -0.418710224948E+03   -0.59034E-03   -0.14480E-02 27615   0.113E+00    0.590E-01
DAV:  15    -0.418712517636E+03   -0.22927E-02   -0.43822E-03 28680   0.991E-01    0.323E-01
DAV:  16    -0.418712421124E+03    0.96512E-04   -0.10945E-03 27270   0.447E-01    0.167E-01
DAV:  17    -0.418712180832E+03    0.24029E-03   -0.62244E-04 28305   0.476E-01    0.563E-02
DAV:  18    -0.418712131408E+03    0.49424E-04   -0.19952E-04 26790   0.122E-01    0.316E-02
DAV:  19    -0.418712096124E+03    0.35284E-04   -0.21513E-05 14895   0.129E-01    0.146E-02
DAV:  20    -0.418712072384E+03    0.23740E-04   -0.94283E-06 12630   0.987E-02    0.101E-02
DAV:  21    -0.418712056396E+03    0.15988E-04   -0.10019E-05 12750   0.123E-01    0.606E-03
DAV:  22    -0.418712052868E+03    0.35279E-05   -0.20124E-05 13620   0.656E-02
   1 F= -.41871205E+03 E0= -.41871205E+03  d E =-.141436E-78  mag=     3.9998

Cs4MgZnNi2F12, as DFT relaxed it:
R3m; a 6.043, b 6.043, c 29.259, α 90.0, β 90.0, γ 120.0
Cs 3a 0.000 0.000 0.286
Cs 3a 0.000 0.000 0.130
Cs 3a 0.667 0.333 0.047
Cs 3a 0.667 0.333 0.204
Mg 3a 0.667 0.333 0.333
Zn 3a 0.333 0.667 0.072
Ni 3a 0.333 0.667 0.259
Ni 3a 0.333 0.667 0.167
F 9b 0.503 0.005 0.295
F 9b 0.163 0.325 0.039
F 9b 0.619 0.810 0.212
F 9b 0.477 0.523 0.122
Cs has 12 F at 2.93–3.17 Å; Mg has 6 F at 2.05 Å; Zn has 6 F at 2.04–2.10 Å; Ni has 6 F at 1.99–2.05 Å.

The relaxation of Cs4MgZnNi2F12 on the coarser k-mesh, printed by the script:
step   energy/eV  volume/Å³  force/(eV/Å)  pressure/GPa  cycles
   1   -234.3541     308.36        0.0991          0.21      24
   2  -234.33182    314.568        0.0944        -1.004      21
   3  -234.35805    308.452        0.0084         0.031      13

VASP's OSZICAR for Cs4MgZnNi2F12, on the final 5×5×3 k-mesh:
       N       E                     dE             d eps       ncg     rms          rms(c)
DAV:   1     0.385273695709E+04    0.38527E+04   -0.78525E+04 15616   0.313E+03
DAV:   2     0.874610295538E+03   -0.29781E+04   -0.27481E+04 17816   0.112E+03
DAV:   3    -0.120027384908E+03   -0.99464E+03   -0.94693E+03 21112   0.685E+02
DAV:   4    -0.292268832845E+03   -0.17224E+03   -0.16762E+03 21120   0.296E+02
DAV:   5    -0.304769738583E+03   -0.12501E+02   -0.11935E+02 21096   0.804E+01
DAV:   6    -0.306121865447E+03   -0.13521E+01   -0.12861E+01 21032   0.241E+01    0.454E+01
DAV:   7    -0.239211183416E+03    0.66911E+02   -0.13109E+02 19800   0.202E+02    0.404E+01
DAV:   8    -0.237173193735E+03    0.20380E+01   -0.92188E+01 19200   0.215E+02    0.406E+01
DAV:   9    -0.232877489779E+03    0.42957E+01   -0.37816E+01 19592   0.122E+02    0.121E+01
DAV:  10    -0.233978488156E+03   -0.11010E+01   -0.36394E+00 20616   0.500E+01    0.801E+00
DAV:  11    -0.234170704699E+03   -0.19222E+00   -0.21420E+00 19896   0.355E+01    0.481E+00
DAV:  12    -0.234309051380E+03   -0.13835E+00   -0.87733E-01 21080   0.148E+01    0.270E+00
DAV:  13    -0.234319687159E+03   -0.10636E-01   -0.18125E-01 20376   0.684E+00    0.152E+00
DAV:  14    -0.234355674499E+03   -0.35987E-01   -0.56147E-02 19656   0.102E+01    0.475E-01
DAV:  15    -0.234357961176E+03   -0.22867E-02   -0.17043E-02 21072   0.201E+00    0.344E-01
DAV:  16    -0.234357634930E+03    0.32625E-03   -0.32085E-03 20720   0.157E+00    0.218E-01
DAV:  17    -0.234357435431E+03    0.19950E-03   -0.13203E-03 20088   0.653E-01    0.117E-01
DAV:  18    -0.234357321762E+03    0.11367E-03   -0.10560E-03 20560   0.953E-01    0.655E-02
DAV:  19    -0.234357294430E+03    0.27333E-04   -0.27432E-04 20544   0.218E-01    0.488E-02
DAV:  20    -0.234357282467E+03    0.11963E-04   -0.32856E-05 11880   0.242E-01    0.254E-02
DAV:  21    -0.234357276782E+03    0.56847E-05   -0.65904E-05 15752   0.183E-01    0.116E-02
DAV:  22    -0.234357271223E+03    0.55595E-05   -0.16737E-05  9960   0.932E-02
   1 F= -.23435727E+03 E0= -.23435727E+03  d E =-.247238E-69  mag=     4.0000

CsMgF3, as DFT relaxed it:
R-3m; a 6.101, b 6.101, c 21.956, α 90.0, β 90.0, γ 120.0
Cs 6c 0.333 0.667 0.878
Cs 3a 0.000 0.000 0.000
Mg 6c 0.667 0.333 0.711
Mg 3b 0.667 0.333 0.833
F 18h 0.526 0.053 0.774
F 9e 0.500 0.500 0.000
Cs has 12 F at 3.05–3.20 Å; Mg has 6 F at 1.97–2.03 Å.

The relaxation of CsMgF3 on the coarser k-mesh, printed by the script:
step   energy/eV  volume/Å³  force/(eV/Å)  pressure/GPa  cycles
   1  -169.53708    241.405        0.0624         -1.24       8
   2   -169.5562    236.609        0.0631        -0.253      11
   3  -169.55741    235.948        0.0033        -0.085      17

VASP's OSZICAR for CsMgF3, on the final 5×5×3 k-mesh:
       N       E                     dE             d eps       ncg     rms          rms(c)
DAV:   1    -0.169580328769E+03   -0.16958E+03   -0.23459E+00  4568   0.117E+01    0.239E+00
DAV:   2    -0.169561376988E+03    0.18952E-01   -0.12082E-01  5224   0.367E+00    0.170E+00
DAV:   3    -0.169558155755E+03    0.32212E-02   -0.28260E-02  5104   0.116E+00    0.779E-01
DAV:   4    -0.169557887594E+03    0.26816E-03   -0.81222E-03  5008   0.101E+00    0.270E-01
DAV:   5    -0.169557516255E+03    0.37134E-03   -0.10800E-03  4976   0.290E-01    0.928E-02
DAV:   6    -0.169557463737E+03    0.52518E-04   -0.73170E-04  5176   0.238E-01    0.414E-02
DAV:   7    -0.169557459584E+03    0.41523E-05   -0.50812E-05  4888   0.794E-02    0.156E-02
DAV:   8    -0.169557459714E+03   -0.13004E-06   -0.60161E-06  2760   0.261E-02
   1 F= -.16955746E+03 E0= -.16955746E+03  d E =-.135820E-11

ZnF2, as DFT relaxed it:
P42/mnm; a 4.689, b 4.689, c 3.125, α 90.0, β 90.0, γ 90.0
Zn 2a 0.500 0.500 0.500
F 4f 0.697 0.697 0.000
Zn has 6 F at 2.01–2.04 Å.

The relaxation of ZnF2 on the coarser k-mesh, printed by the script:
step  energy/eV  volume/Å³  force/(eV/Å)  pressure/GPa  cycles
   1  -43.88181     69.092        0.0078        -0.657       8
   2   -43.8832     68.707        0.0018        -0.059      11

VASP's OSZICAR for ZnF2, on the final 7×5×5 k-mesh:
       N       E                     dE             d eps       ncg     rms          rms(c)
DAV:   1    -0.439342998381E+02   -0.43934E+02   -0.85863E-01  3456   0.160E+01    0.149E+00
DAV:   2    -0.438843840077E+02    0.49916E-01   -0.16432E-01  3536   0.124E+01    0.339E-01
DAV:   3    -0.438839100752E+02    0.47393E-03   -0.58326E-03  3664   0.708E-01    0.185E-01
DAV:   4    -0.438832642035E+02    0.64587E-03   -0.49147E-04  3744   0.449E-01    0.204E-02
DAV:   5    -0.438831837457E+02    0.80458E-04   -0.22344E-05  4096   0.117E-01    0.750E-03
DAV:   6    -0.438832123683E+02   -0.28623E-04   -0.91461E-06  3152   0.229E-02    0.626E-03
DAV:   7    -0.438832038934E+02    0.84749E-05   -0.84169E-07  2224   0.450E-02    0.815E-04
DAV:   8    -0.438832036442E+02    0.24918E-06   -0.52809E-07  2176   0.211E-02
   1 F= -.43883204E+02 E0= -.43883204E+02  d E =-.853274E-13

NiF2, as DFT relaxed it:
P42/mnm; a 4.625, b 4.625, c 3.073, α 90.0, β 90.0, γ 90.0
Ni 2a 0.500 0.500 0.500
F 4f 0.697 0.697 0.000
Ni has 6 F at 1.98–2.00 Å.

The relaxation of NiF2 on the coarser k-mesh, printed by the script:
step  energy/eV  volume/Å³  force/(eV/Å)  pressure/GPa  cycles
   1  -49.61194      66.08         0.029        -0.602      19
   2  -49.61268      65.73             0         0.061      16

VASP's OSZICAR for NiF2, on the final 8×5×5 k-mesh:
       N       E                     dE             d eps       ncg     rms          rms(c)
DAV:   1     0.841208520563E+03    0.84121E+03   -0.41946E+04  9504   0.441E+03
DAV:   2    -0.458272011230E+00   -0.84167E+03   -0.78243E+03  9152   0.121E+03
DAV:   3    -0.735221871179E+02   -0.73064E+02   -0.72063E+02  9856   0.344E+02
DAV:   4    -0.770246182544E+02   -0.35024E+01   -0.35001E+01  8960   0.667E+01
DAV:   5    -0.772101161418E+02   -0.18550E+00   -0.18547E+00  7744   0.150E+01
DAV:   6    -0.772502081425E+02   -0.40092E-01   -0.40092E-01 10656   0.928E+00    0.254E+01
DAV:   7    -0.495879735556E+02    0.27662E+02   -0.48919E+01  7712   0.241E+02    0.985E+00
DAV:   8    -0.495682309368E+02    0.19743E-01   -0.29065E+00 11312   0.346E+01    0.642E+00
DAV:   9    -0.495441879961E+02    0.24043E-01   -0.89013E-01 10960   0.247E+01    0.407E+00
DAV:  10    -0.496146913037E+02   -0.70503E-01   -0.55245E-01  8688   0.174E+01    0.113E+00
DAV:  11    -0.496107312282E+02    0.39601E-02   -0.31732E-02 10416   0.402E+00    0.498E-01
DAV:  12    -0.496136640961E+02   -0.29329E-02   -0.22490E-02 10624   0.482E+00    0.297E-01
DAV:  13    -0.496128789555E+02    0.78514E-03   -0.13623E-03 10992   0.110E+00    0.161E-01
DAV:  14    -0.496126716248E+02    0.20733E-03   -0.15953E-03 11120   0.137E+00    0.359E-02
DAV:  15    -0.496126594575E+02    0.12167E-04   -0.34704E-05 10800   0.126E-01    0.140E-02
DAV:  16    -0.496126502858E+02    0.91717E-05   -0.39601E-06  6112   0.105E-01    0.520E-03
DAV:  17    -0.496126544295E+02   -0.41437E-05   -0.14241E-06  5040   0.565E-02    0.303E-03
DAV:  18    -0.496126573479E+02   -0.29184E-05   -0.73128E-07  4832   0.169E-02    0.170E-03
DAV:  19    -0.496126568078E+02    0.54015E-06   -0.52984E-07  4288   0.204E-02
   1 F= -.49612657E+02 E0= -.49612657E+02  d E =-.459054E-17  mag=     4.0000

Mg2NiF6, as DFT relaxed it:
P42/mnm; a 4.609, b 4.609, c 9.115, α 90.0, β 90.0, γ 90.0
Mg 4e 0.500 0.500 0.333
Ni 2b 0.500 0.500 0.000
F 8j 0.698 0.698 0.169
F 4g 0.695 0.695 0.500
Mg has 6 F at 1.97–1.98 Å; Ni has 6 F at 1.99–2.01 Å.

The relaxation of Mg2NiF6 on the coarser k-mesh, printed by the script:
step   energy/eV  volume/Å³  force/(eV/Å)  pressure/GPa  cycles
   1  -134.83567    196.166        0.0481         -1.53      17
   2  -134.84778    193.609        0.0095          0.09      11

VASP's OSZICAR for Mg2NiF6, on the final 5×5×3 k-mesh:
       N       E                     dE             d eps       ncg     rms          rms(c)
DAV:   1     0.228888202062E+04    0.22889E+04   -0.75580E+04  8448   0.336E+03
DAV:   2     0.136069153503E+03   -0.21528E+04   -0.19832E+04  8104   0.138E+03
DAV:   3    -0.175294450160E+03   -0.31136E+03   -0.30199E+03  8432   0.487E+02
DAV:   4    -0.191603782221E+03   -0.16309E+02   -0.15948E+02  8448   0.115E+02
DAV:   5    -0.192144624237E+03   -0.54084E+00   -0.53237E+00  7856   0.178E+01
DAV:   6    -0.192206352494E+03   -0.61728E-01   -0.61385E-01  8328   0.657E+00    0.371E+01
DAV:   7    -0.135501941995E+03    0.56704E+02   -0.13924E+02  7816   0.205E+02    0.159E+01
DAV:   8    -0.135042372532E+03    0.45957E+00   -0.74362E+00  7856   0.359E+01    0.996E+00
DAV:   9    -0.134575657262E+03    0.46672E+00   -0.46334E+00  7544   0.328E+01    0.508E+00
DAV:  10    -0.134831564106E+03   -0.25591E+00   -0.93459E-01  7968   0.142E+01    0.215E+00
DAV:  11    -0.134832674457E+03   -0.11104E-02   -0.12790E-01  8184   0.603E+00    0.916E-01
DAV:  12    -0.134845635461E+03   -0.12961E-01   -0.20643E-02  7840   0.465E+00    0.302E-01
DAV:  13    -0.134846353275E+03   -0.71781E-03   -0.41466E-03  8096   0.130E+00    0.168E-01
DAV:  14    -0.134847012281E+03   -0.65901E-03   -0.13173E-03  7776   0.991E-01    0.751E-02
DAV:  15    -0.134847052761E+03   -0.40480E-04   -0.11879E-04  7056   0.427E-01    0.298E-02
DAV:  16    -0.134847068061E+03   -0.15299E-04   -0.13957E-04  6664   0.275E-01    0.165E-02
DAV:  17    -0.134847065896E+03    0.21641E-05   -0.94824E-06  3320   0.880E-02
   1 F= -.13484707E+03 E0= -.13484707E+03  d E =-.123898E-56  mag=     4.0000

MgNiF4, as DFT relaxed it:
I41md; a 6.525, b 6.525, c 6.093, α 90.0, β 90.0, γ 90.0
Mg 4a 0.000 0.500 0.252
Ni 4a 0.500 0.000 0.248
F 8b 0.000 0.196 0.753
F 8b 0.000 0.199 0.247
Mg has 6 F at 1.97–1.98 Å; Ni has 6 F at 1.98–2.01 Å.

The relaxation of MgNiF4 on the coarser k-mesh, printed by the script:
step  energy/eV  volume/Å³  force/(eV/Å)  pressure/GPa  cycles
   1  -92.22511    131.205        0.0758        -1.342      20
   2  -92.23109      129.7        0.0133        -0.054      11

VASP's OSZICAR for MgNiF4, on the final 5×5×5 k-mesh:
       N       E                     dE             d eps       ncg     rms          rms(c)
DAV:   1     0.173171625710E+04    0.17317E+04   -0.58579E+04  9704   0.378E+03
DAV:   2     0.113627088838E+03   -0.16181E+04   -0.14960E+04  9284   0.139E+03
DAV:   3    -0.121167268218E+03   -0.23479E+03   -0.22671E+03  9780   0.540E+02
DAV:   4    -0.134555023622E+03   -0.13388E+02   -0.13092E+02  9784   0.140E+02
DAV:   5    -0.135011061420E+03   -0.45604E+00   -0.44805E+00  9072   0.189E+01
DAV:   6    -0.135054408006E+03   -0.43347E-01   -0.43145E-01  9568   0.620E+00    0.312E+01
DAV:   7    -0.926226738002E+02    0.42432E+02   -0.99492E+01  8568   0.222E+02    0.126E+01
DAV:   8    -0.923191878247E+02    0.30349E+00   -0.59853E+00  9464   0.333E+01    0.791E+00
DAV:   9    -0.920784814468E+02    0.24071E+00   -0.23398E+00  8328   0.274E+01    0.451E+00
DAV:  10    -0.922282224508E+02   -0.14974E+00   -0.76672E-01  9232   0.148E+01    0.165E+00
DAV:  11    -0.922234823153E+02    0.47401E-02   -0.81614E-02  9368   0.464E+00    0.705E-01
DAV:  12    -0.922311960746E+02   -0.77138E-02   -0.18353E-02  9152   0.297E+00    0.263E-01
DAV:  13    -0.922314591900E+02   -0.26312E-03   -0.29719E-03  9280   0.142E+00    0.158E-01
DAV:  14    -0.922318688781E+02   -0.40969E-03   -0.92641E-04  8888   0.641E-01    0.519E-02
DAV:  15    -0.922318640959E+02    0.47822E-05   -0.77071E-05  7584   0.509E-01    0.214E-02
DAV:  16    -0.922318586659E+02    0.54300E-05   -0.48955E-05  6152   0.230E-01    0.108E-02
DAV:  17    -0.922318623320E+02   -0.36661E-05   -0.50409E-06  3992   0.113E-01    0.561E-03
DAV:  18    -0.922318667048E+02   -0.43728E-05   -0.11090E-05  4488   0.772E-02    0.272E-03
DAV:  19    -0.922318679380E+02   -0.12332E-05   -0.16100E-06  3616   0.425E-02
   1 F= -.92231868E+02 E0= -.92231868E+02  d E =-.271956-104  mag=     4.0000

MgZnF4, as DFT relaxed it:
Pnc2; a 5.081, b 4.603, c 5.581, α 90.0, β 90.0, γ 90.0
Mg 2b 0.500 0.000 0.844
Zn 2a 0.000 0.000 0.162
F 4c 0.825 0.228 0.885
F 4c 0.337 0.235 0.111
Mg has 6 F at 1.96–2.02 Å; Zn has 6 F at 1.98–2.07 Å.

The relaxation of MgZnF4 on the coarser k-mesh, printed by the script:
step  energy/eV  volume/Å³  force/(eV/Å)  pressure/GPa  cycles
   1  -86.43545    132.048        0.0625        -1.266      10
   2  -86.44362    130.538        0.0023        -0.072      13

VASP's OSZICAR for MgZnF4, on the final 5×5×4 k-mesh:
       N       E                     dE             d eps       ncg     rms          rms(c)
DAV:   1    -0.864714908593E+02   -0.86471E+02   -0.20210E+00  5332   0.255E+01    0.117E+00
DAV:   2    -0.864444659780E+02    0.27025E-01   -0.17304E-01  4512   0.239E+01    0.412E-01
DAV:   3    -0.864453872196E+02   -0.92124E-03   -0.23451E-02  5488   0.213E+00    0.233E-01
DAV:   4    -0.864447180596E+02    0.66916E-03   -0.10413E-03  5976   0.129E+00    0.930E-02
DAV:   5    -0.864444155275E+02    0.30253E-03   -0.30031E-04  5608   0.239E-01    0.112E-02
DAV:   6    -0.864444327076E+02   -0.17180E-04   -0.10727E-05  3728   0.194E-01    0.336E-03
DAV:   7    -0.864444276158E+02    0.50919E-05   -0.36877E-06  2560   0.147E-01    0.163E-03
DAV:   8    -0.864444297505E+02   -0.21348E-05   -0.13278E-06  2592   0.236E-02
   1 F= -.86444430E+02 E0= -.86444430E+02  d E =-.111677E-12

MgZn2F6, as DFT relaxed it:
P42/mnm; a 4.660, b 4.660, c 9.275, α 90.0, β 90.0, γ 90.0
Mg 2a 0.000 0.000 0.000
Zn 4e 0.000 0.000 0.334
F 8j 0.305 0.305 0.337
F 4f 0.299 0.299 0.000
Mg has 6 F at 1.97–1.98 Å; Zn has 6 F at 2.01–2.04 Å.

The relaxation of MgZn2F6 on the coarser k-mesh, printed by the script:
step   energy/eV  volume/Å³  force/(eV/Å)  pressure/GPa  cycles
   1  -130.34647    203.547        0.0876        -1.169      10
   2    -130.358    201.373        0.0022        -0.047      13

VASP's OSZICAR for MgZn2F6, on the final 5×5×3 k-mesh:
       N       E                     dE             d eps       ncg     rms          rms(c)
DAV:   1    -0.130388235890E+03   -0.13039E+03   -0.35614E+00  3812   0.236E+01    0.158E+00
DAV:   2    -0.130357448378E+03    0.30788E-01   -0.24684E-01  3112   0.245E+01    0.530E-01
DAV:   3    -0.130360311067E+03   -0.28627E-02   -0.41124E-02  4008   0.222E+00    0.260E-01
DAV:   4    -0.130358263451E+03    0.20476E-02   -0.26615E-03  4296   0.264E+00    0.697E-02
DAV:   5    -0.130358336985E+03   -0.73534E-04   -0.13033E-03  4104   0.853E-01    0.434E-02
DAV:   6    -0.130358282699E+03    0.54286E-04   -0.24915E-04  4320   0.331E-01    0.221E-02
DAV:   7    -0.130358338104E+03   -0.55405E-04   -0.61059E-05  3320   0.135E-01    0.831E-03
DAV:   8    -0.130358350794E+03   -0.12690E-04   -0.18163E-05  2496   0.142E-01    0.727E-03
DAV:   9    -0.130358338987E+03    0.11807E-04   -0.72528E-06  1596   0.108E-01    0.141E-03
DAV:  10    -0.130358339316E+03   -0.32905E-06   -0.10937E-06  1536   0.140E-02
   1 F= -.13035834E+03 E0= -.13035834E+03  d E =-.124705E-12

Cs2ZnF4, as DFT relaxed it:
I4/mmm; a 4.230, b 4.230, c 14.374, α 90.0, β 90.0, γ 90.0
Cs 4e 0.000 0.000 0.649
Zn 2a 0.000 0.000 0.000
F 4e 0.000 0.000 0.862
F 4c 0.000 0.500 0.000
Cs has 9 F at 3.00–3.07 Å; Zn has 6 F at 1.98–2.12 Å.

The relaxation of Cs2ZnF4 on the coarser k-mesh, printed by the script:
step  energy/eV  volume/Å³  force/(eV/Å)  pressure/GPa  cycles
   1  -92.44876    131.762        0.0386        -0.894      11
   2  -92.45797    129.145        0.0394        -0.074      13
   3  -92.45875    128.602        0.0066         0.044      13

VASP's OSZICAR for Cs2ZnF4, on the final 6×6×3 k-mesh:
       N       E                     dE             d eps       ncg     rms          rms(c)
DAV:   1    -0.924955101419E+02   -0.92496E+02   -0.15076E+00  2952   0.275E+01    0.211E+00
DAV:   2    -0.924585074310E+02    0.37003E-01   -0.25074E-01  3096   0.194E+01    0.138E+00
DAV:   3    -0.924591012187E+02   -0.59379E-03   -0.24978E-02  3440   0.162E+00    0.751E-01
DAV:   4    -0.924589459614E+02    0.15526E-03   -0.34351E-03  3504   0.830E-01    0.177E-01
DAV:   5    -0.924587983380E+02    0.14762E-03   -0.25391E-04  3632   0.236E-01    0.696E-02
DAV:   6    -0.924588152952E+02   -0.16957E-04   -0.16112E-04  3536   0.134E-01    0.380E-02
DAV:   7    -0.924588206715E+02   -0.53764E-05   -0.50077E-05  3792   0.124E-01    0.164E-02
DAV:   8    -0.924588122541E+02    0.84174E-05   -0.11844E-05  3176   0.847E-02    0.515E-03
DAV:   9    -0.924588112141E+02    0.10400E-05   -0.11219E-06  1624   0.191E-02
   1 F= -.92458811E+02 E0= -.92458811E+02  d E =-.487100E-12

Cs2NiF4, as DFT relaxed it:
I4/mmm; a 4.175, b 4.175, c 14.461, α 90.0, β 90.0, γ 90.0
Cs 4e 0.000 0.000 0.649
Ni 2a 0.000 0.000 0.000
F 4e 0.000 0.000 0.864
F 4c 0.500 0.000 0.000
Cs has 9 F at 2.96–3.10 Å; Ni has 6 F at 1.97–2.09 Å.

The relaxation of Cs2NiF4 on the coarser k-mesh, printed by the script:
step  energy/eV  volume/Å³  force/(eV/Å)  pressure/GPa  cycles
   1  -95.24604    127.669        0.0423        -0.735      21
   2  -95.24818    125.132        0.0371         0.182      12
   3  -95.24983    126.024        0.0024         0.017      14

VASP's OSZICAR for Cs2NiF4, on the final 6×6×3 k-mesh:
       N       E                     dE             d eps       ncg     rms          rms(c)
DAV:   1     0.984226924830E+03    0.98423E+03   -0.31969E+04  7112   0.248E+03
DAV:   2     0.624475401126E+02   -0.92178E+03   -0.86494E+03  7896   0.930E+02
DAV:   3    -0.112924398650E+03   -0.17537E+03   -0.17122E+03  8944   0.361E+02
DAV:   4    -0.123092097874E+03   -0.10168E+02   -0.98976E+01  8560   0.941E+01
DAV:   5    -0.123547905248E+03   -0.45581E+00   -0.44727E+00  7888   0.190E+01
DAV:   6    -0.123588913332E+03   -0.41008E-01   -0.40805E-01  7568   0.599E+00    0.388E+01
DAV:   7    -0.961751496152E+02    0.27414E+02   -0.11449E+02  7416   0.215E+02    0.138E+01
DAV:   8    -0.956669893587E+02    0.50816E+00   -0.53370E+00  8152   0.924E+01    0.825E+00
DAV:   9    -0.951406409141E+02    0.52635E+00   -0.41865E+00  7456   0.847E+01    0.356E+00
DAV:  10    -0.952327928289E+02   -0.92152E-01   -0.10562E+00  9056   0.120E+01    0.243E+00
DAV:  11    -0.952393440136E+02   -0.65512E-02   -0.10546E-01  8552   0.680E+00    0.168E+00
DAV:  12    -0.952474507193E+02   -0.81067E-02   -0.50484E-02  7472   0.893E+00    0.575E-01
DAV:  13    -0.952487739911E+02   -0.13233E-02   -0.53091E-03  8592   0.835E-01    0.461E-01
DAV:  14    -0.952492025896E+02   -0.42860E-03   -0.38828E-03  7584   0.113E+00    0.278E-01
DAV:  15    -0.952494179085E+02   -0.21532E-03   -0.23903E-03  7592   0.144E+00    0.145E-01
DAV:  16    -0.952495184750E+02   -0.10057E-03   -0.43243E-04  7736   0.478E-01    0.514E-02
DAV:  17    -0.952494950025E+02    0.23473E-04   -0.98239E-05  6792   0.421E-01    0.271E-02
DAV:  18    -0.952495002880E+02   -0.52856E-05   -0.22110E-05  7464   0.877E-02    0.641E-03
DAV:  19    -0.952494990771E+02    0.12109E-05   -0.49273E-07  3768   0.222E-02
   1 F= -.95249499E+02 E0= -.95249499E+02  d E =-.394399E-11  mag=     2.0000

Cs3Zn2F7, as DFT relaxed it:
I4/mmm; a 4.214, b 4.214, c 22.775, α 90.0, β 90.0, γ 90.0
Cs 4e 0.000 0.000 0.687
Cs 2b 0.500 0.500 0.000
Zn 4e 0.000 0.000 0.909
F 2a 0.000 0.000 0.000
F 8g 0.000 0.500 0.593
F 4e 0.000 0.000 0.822
Cs has 9 or 12 F at 2.98–3.08 Å; Zn has 6 F at 1.99–2.11 Å.

The relaxation of Cs3Zn2F7 on the coarser k-mesh, printed by the script:
step   energy/eV  volume/Å³  force/(eV/Å)  pressure/GPa  cycles
   1  -149.64604    205.549        0.0582        -0.796      12
   2   -149.6549    201.466        0.0514         0.248      16
   3  -149.66562    201.975         0.021         0.121      18
   4  -149.66579     202.24        0.0057        -0.057      13

VASP's OSZICAR for Cs3Zn2F7, on the final 6×6×2 k-mesh:
       N       E                     dE             d eps       ncg     rms          rms(c)
DAV:   1    -0.149801640948E+03   -0.14980E+03   -0.30641E+00  4240   0.238E+01    0.347E+00
DAV:   2    -0.149668700613E+03    0.13294E+00   -0.62680E-01  4928   0.184E+01    0.175E+00
DAV:   3    -0.149666723091E+03    0.19775E-02   -0.72663E-02  5376   0.231E+00    0.123E+00
DAV:   4    -0.149667336478E+03   -0.61339E-03   -0.18430E-02  5312   0.216E+00    0.524E-01
DAV:   5    -0.149665927736E+03    0.14087E-02   -0.58920E-03  5432   0.164E+00    0.734E-02
DAV:   6    -0.149665991699E+03   -0.63963E-04   -0.74838E-04  5128   0.506E-01    0.471E-02
DAV:   7    -0.149665993706E+03   -0.20065E-05   -0.57502E-05  5264   0.980E-02    0.322E-02
DAV:   8    -0.149666004765E+03   -0.11059E-04   -0.12605E-05  3520   0.446E-02    0.911E-03
DAV:   9    -0.149666009370E+03   -0.46053E-05   -0.17208E-05  3104   0.437E-02    0.893E-03
DAV:  10    -0.149666002554E+03    0.68164E-05   -0.24790E-06  2264   0.355E-02    0.354E-03
DAV:  11    -0.149665999783E+03    0.27709E-05   -0.19097E-06  2176   0.189E-02
   1 F= -.14966600E+03 E0= -.14966600E+03  d E =-.971077E-11
